# Phonons of S in DFT: Ti2Sn3S7O28

Calculated with VASP (r²SCAN+rVV10) and phonopy.

## The displacements

| Run | Atom | Displacement (Å) | Energy above the undisplaced cell (meV) | Restoring force over displacement (eV/Å²) | Electronic steps |
| --- | --- | --- | --- | --- | --- |
| 1 | S 1 | 0.0000 −0.0200 0.0000 | 2.38 | 12.169 | 10 |
| 2 | S 1 | 0.0000 −0.0093 0.0177 | 1.68 | 7.981 | 10 |
| 3 | S 1 | −0.0185 0.0076 0.0000 | 2.54 | 8.666 | 10 |
| 4 | S 25 | 0.0000 −0.0200 0.0000 | 1.25 | 4.256 | 10 |
| 5 | S 25 | 0.0000 −0.0093 0.0177 | 2.18 | 12.459 | 10 |
| 6 | S 25 | −0.0185 0.0076 0.0000 | 1.50 | 11.452 | 10 |
| 7 | S 49 | 0.0000 −0.0200 0.0000 | 2.10 | 11.865 | 10 |
| 8 | S 49 | 0.0000 −0.0093 0.0177 | 2.29 | 10.998 | 10 |
| 9 | S 49 | −0.0185 0.0076 0.0000 | 1.82 | 7.385 | 10 |
| 10 | S 73 | 0.0000 −0.0200 0.0000 | 2.08 | 8.913 | 10 |
| 11 | S 73 | 0.0000 −0.0093 0.0177 | 1.36 | 4.610 | 10 |
| 12 | S 73 | −0.0185 0.0076 0.0000 | 1.60 | 10.237 | 10 |
| 13 | S 1 | −0.0000 0.0200 0.0000 | 2.72 | 13.326 | 10 |
| 14 | S 1 | 0.0000 0.0093 −0.0177 | 1.47 | 7.729 | 10 |
| 15 | S 1 | 0.0185 −0.0076 0.0000 | 0.89 | 8.445 | 10 |
| 16 | S 25 | −0.0000 0.0200 0.0000 | 0.46 | 4.280 | 10 |
| 17 | S 25 | 0.0000 0.0093 −0.0177 | 2.69 | 11.855 | 10 |
| 18 | S 25 | 0.0185 −0.0076 0.0000 | 3.16 | 11.825 | 10 |
| 19 | S 49 | −0.0000 0.0200 0.0000 | 2.75 | 12.388 | 10 |
| 20 | S 49 | 0.0000 0.0093 −0.0177 | 2.30 | 11.939 | 10 |
| 21 | S 49 | 0.0185 −0.0076 0.0000 | 1.14 | 7.377 | 10 |
| 22 | S 73 | −0.0000 0.0200 0.0000 | 1.41 | 8.560 | 10 |
| 23 | S 73 | 0.0000 0.0093 −0.0177 | 0.47 | 4.526 | 10 |
| 24 | S 73 | 0.0185 −0.0076 0.0000 | 2.55 | 10.490 | 10 |

## The run that the report quotes

```
DAV:   4    -0.751072484475E+03    0.42544E-02   -0.47295E-02   864   0.315E-01    0.314E-01
DAV:   5    -0.751072592262E+03   -0.10779E-03   -0.35960E-03  1024   0.863E-02    0.215E-01
DAV:   6    -0.751072609223E+03   -0.16961E-04   -0.36086E-04   896   0.297E-02    0.649E-02
DAV:   7    -0.751072658298E+03   -0.49075E-04   -0.11506E-04   872   0.168E-02    0.256E-02
DAV:   8    -0.751072651255E+03    0.70430E-05   -0.16269E-05   856   0.625E-03    0.766E-03
DAV:   9    -0.751072655647E+03   -0.43921E-05   -0.40179E-06   512   0.322E-03    0.325E-03
DAV:  10    -0.751072655326E+03    0.32164E-06   -0.11957E-06   496   0.201E-03
   1 F= -.75107266E+03 E0= -.75107266E+03  d E =-.345801E-13
```

```
  FREE ENERGIE OF THE ION-ELECTRON SYSTEM (eV)
  ---------------------------------------------------
  free  energy   TOTEN  =      -751.07265533 eV

  energy  without entropy=     -751.07265533  energy(sigma->0) =     -751.07265533
 POSITION                                       TOTAL-FORCE (eV/Angst)
 -----------------------------------------------------------------------------------
    -13.13393    -10.52358      7.91038         0.024199     -0.271499     -0.030577
     -7.96211     -4.18373      7.91038         0.042199     -0.004940     -0.007210
     -2.79029    -10.54358      7.91038         0.042270     -0.004937     -0.007396
    -13.13392     -8.53594      4.27511         0.042311      0.005253      0.006270
     -7.96210     -2.17610      4.27511         0.042048      0.004726      0.007533
     -2.79028     -8.53594      4.27511         0.042046      0.004727      0.007524
    -12.72517      2.17611      4.27511        -0.041722     -0.005197      0.007611
     -7.55335     -4.18373      4.27511        -0.042062     -0.004887      0.007506
     -2.38153    -10.54358      4.27511        -0.042089     -0.005037      0.007564
    -12.72517     -8.53594      7.91038        -0.058579      0.223008     -0.021117
     -7.55335     -2.17610      7.91038        -0.042157      0.005289     -0.007624
     -2.38153     -8.53594      7.91038        -0.042351      0.005212     -0.007641
    -10.13926    -11.71587     10.36785        -0.043132      0.004902      0.006599
     -4.96744     -5.35603     10.36785        -0.042185      0.004988      0.007350
    -15.31108     -5.35603     10.36785        -0.042037      0.005413      0.007406
    -15.31108     -1.00382      1.81764        -0.041934     -0.004863     -0.007647
    -10.13926     -7.36366      1.81764        -0.042046     -0.004732     -0.007527
     -4.96744     -1.00382      1.81764        -0.042096     -0.004745     -0.007520
     -0.20438     -5.35603      1.81764         0.042043      0.004904     -0.007409
    -10.54802     -5.35603      1.81764         0.042183      0.004899     -0.007432
     -5.37620      1.00381      1.81764         0.042152      0.004972     -0.007532
    -10.54801    -13.72350     10.36785         0.042392     -0.006037      0.007613
     -5.37619     -7.36366     10.36785         0.042165     -0.005199      0.007541
     -0.20437    -13.72350     10.36785         0.042736     -0.006046      0.006823
    -14.68061    -10.91852      9.21360        -0.050151      0.041462      0.047009
     -9.50879     -4.55868      9.21360        -0.035423      0.020108      0.026997
     -4.33697    -10.91852      9.21360        -0.035559      0.020075      0.027041
    -14.68061     -8.16101      2.97189        -0.036128     -0.019064     -0.027183
     -9.50879     -1.80116      2.97189        -0.035503     -0.019447     -0.027071
     -4.33697     -8.16101      2.97189        -0.035594     -0.019455     -0.027193
    -11.17849      1.80116      2.97189         0.035672      0.019740     -0.026933
     -6.00667     -4.55868      2.97189         0.035570      0.019758     -0.027131
     -0.83485    -10.91852      2.97189         0.035567      0.019796     -0.026880
    -11.17849     -8.16101      9.21360         0.081336     -0.006694      0.066023
     -6.00667    -14.52085      9.21360         0.035420     -0.019725      0.027018
     -0.83485     -8.16101      9.21360         0.035721     -0.019417      0.026997
     -8.59258    -11.34093      9.06464         0.035538     -0.019565     -0.027209
     -3.42076     -4.98109      9.06464         0.035666     -0.019904     -0.026918
    -13.76440     -4.98109      9.06464         0.035254     -0.019477     -0.026658
    -13.76440     -1.37876      3.12085         0.035583      0.019603      0.026646
     -8.59258     -7.73860      3.12085         0.035430      0.019525      0.027040
     -3.42076     -1.37876      3.12085         0.035576      0.019541      0.027197
     -1.75106     -4.98109      3.12085        -0.035641     -0.019683      0.027089
    -12.09470     -4.98109      3.12085        -0.035583     -0.019725      0.026944
     -6.92288    -11.34093      3.12085        -0.035598     -0.019834      0.027174
    -12.09470     -1.37876      9.06464        -0.035067      0.022440     -0.027494
     -6.92288     -7.73860      9.06464        -0.035508      0.019634     -0.026972
     -1.75106    -14.09844      9.06464        -0.036096      0.019928     -0.027008
    -13.87664    -11.55473     10.99333         0.020109     -0.006572     -0.029977
     -8.70482     -5.19488     10.99333         0.012523     -0.014839     -0.011061
     -3.53300    -11.55473     10.99333         0.012654     -0.014727     -0.010828
     -3.53300     -7.52480      1.19216         0.012584      0.014609      0.011003
    -13.87664     -7.52480      1.19216         0.013027      0.014278      0.011064
     -8.70482     -1.16496      1.19216         0.012742      0.014511      0.010891
    -11.98245      1.16496      1.19216        -0.013037     -0.014955      0.010514
     -6.81063     -5.19488      1.19216        -0.012715     -0.014919      0.010730
     -1.63881    -11.55473      1.19216        -0.012830     -0.014654      0.010587
     -6.81063    -13.88464     10.99333        -0.012755      0.014655     -0.010865
     -1.63881     -7.52480     10.99333        -0.012892      0.014690     -0.010739
    -11.98245     -7.52480     10.99333        -0.011698      0.013376     -0.015142
     -9.39654    -10.70472      7.28490        -0.011782      0.014417      0.010931
     -4.22472     -4.34488      7.28490        -0.012652      0.014698      0.010873
    -14.56836     -4.34488      7.28490        -0.012523      0.014462      0.010841
    -14.56836     -2.01496      4.90059        -0.012186     -0.012686     -0.010331
     -9.39654     -8.37481      4.90059        -0.012367     -0.014699     -0.011087
     -4.22472     -2.01496      4.90059        -0.012710     -0.014580     -0.010922
     -0.94709     -4.34488      4.90059         0.012602      0.015196     -0.010821
    -11.29073     -4.34488      4.90059         0.012234      0.014301     -0.010554
     -6.11891    -10.70472      4.90059         0.012789      0.014937     -0.010750
    -11.29073     -2.01496      7.28490         0.013020     -0.014749      0.010685
     -6.11891     -8.37481      7.28490         0.012751     -0.014677      0.010832
     -0.94709    -14.73465      7.28490         0.012910     -0.014437      0.011699
    -13.85516     -3.62687      0.13309        -0.025056      0.013173     -0.012688
     -8.68334      2.73298      0.13309        -0.018746      0.015797     -0.016654
     -3.51152     -3.62687      0.13309        -0.018775      0.015788     -0.016683
     -8.68333     -9.09283     12.05240        -0.018499     -0.015905      0.016621
     -3.51152    -15.45267     12.05240        -0.018412     -0.015946      0.016898
    -13.85515     -2.73298     12.05240        -0.018651     -0.016007      0.016718
    -12.00394     -3.62687     12.05240         0.018577      0.015816      0.016577
     -6.83212     -9.98671     12.05240         0.018381      0.015611      0.016712
     -1.66030    -16.34655     12.05240         0.018186      0.015521      0.016387
     -1.66030     -2.73298      0.13309         0.018604     -0.015914     -0.016681
    -12.00394     -2.73298      0.13309         0.018185     -0.015106     -0.021323
     -6.83212     -9.09283      0.13309         0.018582     -0.015861     -0.016669
     -9.41803      0.44694      5.95966         0.018169     -0.015702      0.016760
     -4.24621     -5.91290      5.95966         0.018738     -0.015768      0.016646
    -14.58985     -5.91290      5.95966         0.018133     -0.015260      0.016130
    -14.58985     -0.44694      6.22583         0.019419      0.017911     -0.013236
     -9.41803     -6.80678      6.22583         0.018697      0.015646     -0.016661
     -4.24621    -13.16662      6.22583         0.018663      0.015937     -0.016713
     -0.92561     -5.91290      6.22583        -0.018319     -0.015860     -0.017062
    -11.26925     -5.91290      6.22583        -0.017778     -0.014439     -0.016447
     -6.09743    -12.27274      6.22583        -0.018500     -0.015659     -0.016663
    -11.26924     -0.44694      5.95966        -0.019096      0.016690      0.018227
     -6.09742     -6.80678      5.95966        -0.018595      0.015826      0.016686
     -0.92561    -13.16662      5.95966        -0.018538      0.016278      0.016314
 -----------------------------------------------------------------------------------
    total drift:                                0.000068     -0.000001     -0.000050
```

## Frequencies at the wave vectors that the supercell holds, in THz

(0.333, −0.333, 0.333): 0.83 0.90 1.15 1.16 1.17 1.26 1.32 1.35 1.39 1.45 1.53 1.57 1.72 1.74 1.75 1.77 1.79 1.90 1.97 2.02 2.03 2.05 2.30 2.39 2.41 2.53 2.62 2.63 2.63 2.71 2.73 2.88 4.27 4.34 4.51 4.56 4.56 4.57 4.73 4.79 5.60 5.70 5.71 5.81 5.86 5.93 5.98 6.08 6.53 6.56 6.67 6.74 7.07 7.08 7.11 7.17 7.26 7.36 7.54 7.56 7.61 7.70 7.73 7.74 11.07 11.09 11.10 11.10 11.97 11.98 12.01 12.01 12.10 12.11 12.12 12.18 13.76 13.79 13.82 13.83 13.84 13.86 13.87 13.87 14.00 14.00 14.01 14.02 14.09 14.09 14.16 14.18 14.27 14.28 14.32 14.34
